# A search under pressure: K2AgPb3AuO6

DFT here is VASP in r²SCAN+rVV10.

S1 at 5 GPa, as DFT relaxed it:
P-1; a 5.836, b 6.411, c 6.700, α 62.4, β 84.4, γ 79.1
K 1h 0.500 0.500 0.500
K 1g 0.000 0.500 0.500
Ag 1a 0.000 0.000 0.000
Pb 2i 0.504 0.849 0.808
Pb 1b 0.000 0.000 0.500
Au 1c 0.000 0.500 0.000
O 2i 0.799 0.335 0.264
O 2i 0.791 0.103 0.734
O 2i 0.303 0.160 0.504
K has 6 O at 2.53–2.75 Å; Ag has 2 O at 2.03 Å; Pb has 4 or 6 O at 2.16–2.50 Å; Au has 2 O at 1.99 Å.

VASP's OSZICAR for S1 at 5 GPa, and the stress from its OUTCAR, to which the script adds a correction for the finite basis (the Pulay stress):
       N       E                     dE             d eps       ncg     rms          rms(c)
DAV:   1    -0.299644057468E+03   -0.29964E+03   -0.28661E+00  9944   0.181E+01    0.253E+00
DAV:   2    -0.299609887637E+03    0.34170E-01   -0.29217E-01 11160   0.678E+00    0.232E+00
DAV:   3    -0.299609781415E+03    0.10622E-03   -0.39364E-02 11096   0.175E+00    0.149E+00
DAV:   4    -0.299610534376E+03   -0.75296E-03   -0.96325E-03 10064   0.152E+00    0.251E-01
DAV:   5    -0.299609945223E+03    0.58915E-03   -0.24393E-03 10824   0.726E-01    0.963E-02
DAV:   6    -0.299609989118E+03   -0.43895E-04   -0.56649E-04 12144   0.184E-01    0.807E-02
DAV:   7    -0.299609988727E+03    0.39098E-06   -0.25843E-05  8168   0.611E-02
   1 F= -.29960999E+03 E0= -.29960999E+03  d E =-.676536E-55
  in kB      47.99783    47.85129    47.88958    -0.06324     0.04273     0.08950
  external pressure =       47.91 kB  Pullay stress =        0.00 kB

S8 at 5 GPa, as DFT relaxed it:
P1; a 6.430, b 8.492, c 12.936, α 72.9, β 85.4, γ 75.9
K 0.508 0.001 0.492
K 0.672 0.837 0.323
K 0.174 0.333 0.826
K 0.340 0.171 0.658
K 0.838 0.671 0.157
K 0.008 0.496 0.995
Ag 0.004 0.502 0.491
Ag 0.174 0.832 0.826
Ag 0.675 0.834 0.824
Pb 0.172 0.833 0.325
Pb 0.958 0.206 0.388
Pb 0.385 0.463 0.261
Pb 0.843 0.167 0.660
Pb 0.622 0.536 0.722
Pb 0.056 0.795 0.596
Pb 0.505 0.504 0.991
Pb 0.291 0.877 0.055
Pb 0.728 0.129 0.931
Au 0.838 0.170 0.160
Au 0.340 0.168 0.160
Au 0.508 0.501 0.491
O 0.434 0.736 0.223
O 0.912 0.933 0.427
O 0.286 0.059 0.316
O 0.059 0.610 0.333
O 0.364 0.743 0.471
O 0.981 0.927 0.178
O 0.105 0.066 0.558
O 0.578 0.264 0.762
O 0.952 0.392 0.650
O 0.733 0.942 0.667
O 0.027 0.077 0.808
O 0.652 0.258 0.512
O 0.769 0.401 0.891
O 0.242 0.606 0.091
O 0.616 0.729 0.982
O 0.394 0.276 0.004
O 0.695 0.414 0.139
O 0.320 0.587 0.845
K has 6 O at 2.52–2.78 Å; Ag has 2 O at 2.01–2.03 Å; Pb has 4 or 6 O at 2.16–2.49 Å; Au has 2 O at 1.99–2.00 Å.

VASP's OSZICAR for S8 at 5 GPa, and the stress from its OUTCAR, to which the script adds a correction for the finite basis (the Pulay stress):
       N       E                     dE             d eps       ncg     rms          rms(c)
DAV:   1    -0.898849420174E+03   -0.89885E+03   -0.83888E+00 10840   0.176E+01    0.563E+00
DAV:   2    -0.898747976251E+03    0.10144E+00   -0.95527E-01 12432   0.752E+00    0.436E+00
DAV:   3    -0.898747184601E+03    0.79165E-03   -0.16457E-01 12624   0.249E+00    0.196E+00
DAV:   4    -0.898747957261E+03   -0.77266E-03   -0.30296E-02 11736   0.153E+00    0.295E-01
DAV:   5    -0.898747406926E+03    0.55033E-03   -0.37208E-03 12824   0.539E-01    0.172E-01
DAV:   6    -0.898747452822E+03   -0.45896E-04   -0.66165E-04 12200   0.144E-01    0.103E-01
DAV:   7    -0.898747449917E+03    0.29046E-05   -0.57937E-05  7312   0.665E-02
   1 F= -.89874745E+03 E0= -.89874745E+03  d E =-.185880E-28
  in kB      46.61041    47.21567    48.16565     0.45990     0.69360     0.33246
  external pressure =       47.33 kB  Pullay stress =        0.00 kB

S9 at 5 GPa, as DFT relaxed it:
P2/c; a 5.825, b 11.876, c 6.436, α 90.0, β 100.9, γ 90.0
K 2f 0.500 0.254 0.250
K 2e 0.000 0.249 0.250
Ag 2d 0.500 0.000 0.500
Pb 2f 0.500 0.249 0.750
Pb 2e 0.000 0.096 0.750
Pb 2e 0.000 0.405 0.750
Au 2b 0.500 0.500 0.000
O 4g 0.197 0.249 0.912
O 4g 0.707 0.133 0.967
O 4g 0.704 0.368 0.969
K has 6 O at 2.53–2.77 Å; Ag has 2 O at 2.02 Å; Pb has 4 or 6 O at 2.16–2.46 Å; Au has 2 O at 2.00 Å.

VASP's OSZICAR for S9 at 5 GPa, and the stress from its OUTCAR, to which the script adds a correction for the finite basis (the Pulay stress):
       N       E                     dE             d eps       ncg     rms          rms(c)
DAV:   1    -0.599336355556E+03   -0.59934E+03   -0.62111E+00 10952   0.205E+01    0.405E+00
DAV:   2    -0.599157243168E+03    0.17911E+00   -0.91712E-01 12440   0.101E+01    0.393E+00
DAV:   3    -0.599161738943E+03   -0.44958E-02   -0.13678E-01 12344   0.205E+00    0.290E+00
DAV:   4    -0.599166715173E+03   -0.49762E-02   -0.48722E-02 10520   0.236E+00    0.904E-01
DAV:   5    -0.599160023587E+03    0.66916E-02   -0.14944E-02 11472   0.149E+00    0.315E-01
DAV:   6    -0.599160187103E+03   -0.16352E-03   -0.55548E-03 12264   0.382E-01    0.205E-01
DAV:   7    -0.599160218861E+03   -0.31758E-04   -0.29199E-04 11584   0.112E-01    0.258E-01
DAV:   8    -0.599160222790E+03   -0.39289E-05   -0.22945E-04 11344   0.104E-01    0.669E-02
DAV:   9    -0.599160214864E+03    0.79256E-05   -0.16346E-05  5712   0.680E-02    0.358E-02
DAV:  10    -0.599160214178E+03    0.68648E-06   -0.72867E-06  4984   0.313E-02
   1 F= -.59916021E+03 E0= -.59916021E+03  d E =-.187444E-17
  in kB      48.36633    46.69285    46.58935     0.00000     0.00000     0.00381
  external pressure =       47.22 kB  Pullay stress =        0.00 kB

AgAu at 5 GPa, as DFT relaxed it:
P4/mmm; a 2.864, b 2.864, c 4.032, α 90.0, β 90.0, γ 90.0
Ag 1d 0.500 0.500 0.500
Au 1a 0.000 0.000 0.000
Ag has 12 neighbours at 2.86 Å; Au has 12 neighbours at 2.86 Å.

VASP's OSZICAR for AgAu at 5 GPa, and the stress from its OUTCAR, to which the script adds a correction for the finite basis (the Pulay stress):
       N       E                     dE             d eps       ncg     rms          rms(c)
DAV:   1    -0.683914703591E+02   -0.68391E+02   -0.10928E+00 15976   0.259E+01    0.614E+00
DAV:   2    -0.683279238000E+02    0.63547E-01   -0.17473E-01 16240   0.133E+01    0.289E+00
DAV:   3    -0.683266024730E+02    0.13213E-02   -0.18286E-02 15352   0.251E+00    0.167E+00
DAV:   4    -0.683261732216E+02    0.42925E-03   -0.30411E-03 15056   0.704E-01    0.841E-02
DAV:   5    -0.683261202401E+02    0.52981E-04   -0.33467E-04 16400   0.371E-01    0.362E-02
DAV:   6    -0.683261250335E+02   -0.47935E-05   -0.30327E-05 17200   0.136E-01    0.211E-02
DAV:   7    -0.683261337274E+02   -0.86938E-05   -0.46271E-06 12768   0.380E-02    0.302E-03
DAV:   8    -0.683261341992E+02   -0.47183E-06   -0.13069E-07  7280   0.917E-03
   1 F= -.68326134E+02 E0= -.68324581E+02  d E =-.310554E-02
  in kB      42.94762    42.94762    40.11283     0.00000     0.00000    -0.00000
  external pressure =       42.00 kB  Pullay stress =        0.00 kB

PbO at 5 GPa, as DFT relaxed it:
Pbcm; a 5.597, b 5.235, c 4.677, α 90.0, β 90.0, γ 90.0
Pb 4d 0.245 0.000 0.250
O 4d 0.855 0.917 0.250
Pb has 4 O at 2.22–2.44 Å.

VASP's OSZICAR for PbO at 5 GPa, and the stress from its OUTCAR, to which the script adds a correction for the finite basis (the Pulay stress):
       N       E                     dE             d eps       ncg     rms          rms(c)
DAV:   1    -0.255184476175E+03   -0.25518E+03   -0.17338E+00  4720   0.181E+01    0.102E+00
DAV:   2    -0.255187258633E+03   -0.27825E-02   -0.14770E-01  5624   0.445E+00    0.474E-01
DAV:   3    -0.255188043909E+03   -0.78528E-03   -0.10413E-02  5256   0.100E+00    0.239E-01
DAV:   4    -0.255188758843E+03   -0.71493E-03   -0.20955E-03  5328   0.500E-01    0.760E-02
DAV:   5    -0.255188818762E+03   -0.59919E-04   -0.36674E-04  5432   0.219E-01    0.296E-02
DAV:   6    -0.255188809849E+03    0.89129E-05   -0.36305E-05  4312   0.101E-01    0.101E-02
DAV:   7    -0.255188811338E+03   -0.14883E-05   -0.75418E-06  3272   0.236E-02
   1 F= -.25518881E+03 E0= -.25518881E+03  d E =-.514285E-25
  in kB      47.22266    47.33091    48.91630     0.00000    -0.00000     0.00000
  external pressure =       47.82 kB  Pullay stress =        0.00 kB

K2Pb3O7 at 5 GPa, as DFT relaxed it:
Pnma; a 17.083, b 3.268, c 12.583, α 90.0, β 90.0, γ 90.0
K 4c 0.309 0.750 0.943
K 4c 0.430 0.750 0.394
Pb 4c 0.020 0.750 0.614
Pb 4c 0.288 0.750 0.213
Pb 4c 0.380 0.750 0.658
O 4c 0.090 0.750 0.057
O 4c 0.166 0.750 0.264
O 4c 0.182 0.750 0.815
O 4c 0.253 0.750 0.605
O 4c 0.397 0.750 0.127
O 4c 0.492 0.750 0.728
O 4c 0.556 0.750 0.056
K has 7 or 8 O at 2.62–2.82 Å; Pb has 6 O at 2.04–2.26 Å.

VASP's OSZICAR for K2Pb3O7 at 5 GPa, and the stress from its OUTCAR, to which the script adds a correction for the finite basis (the Pulay stress):
       N       E                     dE             d eps       ncg     rms          rms(c)
DAV:   1    -0.954877747413E+03   -0.95488E+03   -0.78690E+00 11840   0.188E+01    0.256E+00
DAV:   2    -0.954880896606E+03   -0.31492E-02   -0.94943E-01 15072   0.613E+00    0.160E+00
DAV:   3    -0.954881159764E+03   -0.26316E-03   -0.94600E-02 14536   0.174E+00    0.889E-01
DAV:   4    -0.954883510462E+03   -0.23507E-02   -0.29138E-02 14832   0.834E-01    0.339E-01
DAV:   5    -0.954883513151E+03   -0.26887E-05   -0.34018E-03 12952   0.464E-01    0.220E-01
DAV:   6    -0.954883489443E+03    0.23708E-04   -0.80451E-04 13840   0.213E-01    0.144E-01
DAV:   7    -0.954883453804E+03    0.35639E-04   -0.27203E-04 13848   0.119E-01    0.198E-02
DAV:   8    -0.954883459130E+03   -0.53264E-05   -0.47896E-05  7888   0.709E-02
   1 F= -.95488346E+03 E0= -.95488346E+03  d E =-.684758E-34
  in kB      48.47854    47.77484    48.16639     0.00000     0.00000     0.00000
  external pressure =       48.14 kB  Pullay stress =        0.00 kB

K2PbO3 at 5 GPa, as DFT relaxed it:
P63/mcm; a 5.886, b 5.886, c 12.000, α 90.0, β 90.0, γ 120.0
K 6g 0.695 0.695 0.250
K 2b 0.000 0.000 0.000
Pb 4d 0.333 0.667 0.500
O 12k 0.617 0.617 0.897
K has 6 O at 2.55–2.71 Å; Pb has 6 O at 2.21 Å.

VASP's OSZICAR for K2PbO3 at 5 GPa, and the stress from its OUTCAR, to which the script adds a correction for the finite basis (the Pulay stress):
       N       E                     dE             d eps       ncg     rms          rms(c)
DAV:   1    -0.391373282826E+03   -0.39137E+03   -0.47241E+00  3656   0.162E+01    0.299E+00
DAV:   2    -0.391383460751E+03   -0.10178E-01   -0.39021E-01  4960   0.499E+00    0.210E+00
DAV:   3    -0.391387997366E+03   -0.45366E-02   -0.29010E-02  4152   0.122E+00    0.747E-01
DAV:   4    -0.391388871100E+03   -0.87373E-03   -0.34860E-03  4720   0.404E-01    0.107E-01
DAV:   5    -0.391388906079E+03   -0.34979E-04   -0.66086E-04  4560   0.202E-01    0.688E-02
DAV:   6    -0.391388886028E+03    0.20051E-04   -0.55182E-05  3616   0.647E-02    0.250E-02
DAV:   7    -0.391388881005E+03    0.50227E-05   -0.32521E-05  2920   0.414E-02
   1 F= -.39138888E+03 E0= -.39138888E+03  d E =-.912009E-32
  in kB      49.55297    49.55297    48.76574    -0.00000     0.00000     0.00000
  external pressure =       49.29 kB  Pullay stress =        0.00 kB
